# A search under pressure: MgGa2Ge20

DFT here is VASP in r²SCAN+rVV10.

S1 at 5 GPa, as DFT relaxed it:
R3m; a 3.952, b 3.952, c 106.416, α 90.0, β 90.0, γ 120.0
Mg 3a 0.667 0.333 0.240
Ga 3a 0.333 0.667 0.219
Ga 3a 0.333 0.667 0.260
Ge 3a 0.667 0.333 0.017
Ge 3a 0.667 0.333 0.077
Ge 3a 0.333 0.667 0.129
Ge 3a 0.667 0.333 0.167
Ge 3a 0.000 0.000 0.227
Ge 3a 0.333 0.667 0.283
Ge 3a 0.000 0.000 0.253
Ge 3a 0.333 0.667 0.197
Ge 3a 0.000 0.000 0.159
Ge 3a 0.667 0.333 0.189
Ge 3a 0.667 0.333 0.313
Ge 3a 0.667 0.333 0.290
Ge 3a 0.333 0.667 0.009
Ge 3a 0.667 0.333 0.099
Ge 3a 0.000 0.000 0.320
Ge 3a 0.000 0.000 0.069
Ge 3a 0.000 0.000 0.047
Ge 3a 0.667 0.333 0.039
Ge 3a 0.000 0.000 0.137
Ge 3a 0.333 0.667 0.107
Mg has 12 neighbours at 2.66–3.16 Å; Ga has 4 neighbours at 2.39–2.43 Å; Ge has 4 or 7 neighbours at 2.39–2.73 Å.

VASP's OSZICAR for S1 at 5 GPa, and the stress from its OUTCAR, to which the script adds a correction for the finite basis (the Pulay stress):
       N       E                     dE             d eps       ncg     rms          rms(c)
DAV:   1    -0.294789859229E+03   -0.29479E+03   -0.18754E-03 14265   0.324E-01    0.156E-01
DAV:   2    -0.294789864233E+03   -0.50044E-05   -0.74742E-05 12750   0.312E-02    0.146E-01
DAV:   3    -0.294789836171E+03    0.28062E-04   -0.55762E-06  9555   0.111E-01    0.116E-02
DAV:   4    -0.294789837461E+03   -0.12906E-05   -0.27841E-06  9105   0.103E-02    0.893E-03
DAV:   5    -0.294789838107E+03   -0.64596E-06   -0.67338E-07  7650   0.200E-02
   1 F= -.29478984E+03 E0= -.29478706E+03  d E =-.556186E-02
  in kB      47.68470    47.68470    49.24682    -0.00000     0.00000    -0.00000
  external pressure =       48.21 kB  Pullay stress =        0.00 kB

S3 at 5 GPa, as DFT relaxed it:
R3m; a 3.954, b 3.954, c 106.312, α 90.0, β 90.0, γ 120.0
Mg 3a 0.667 0.333 0.187
Ga 3a 0.000 0.000 0.207
Ga 3a 0.333 0.667 0.173
Ge 3a 0.000 0.000 0.077
Ge 3a 0.000 0.000 0.016
Ge 3a 0.000 0.000 0.297
Ge 3a 0.667 0.333 0.260
Ge 3a 0.333 0.667 0.199
Ge 3a 0.000 0.000 0.144
Ge 3a 0.000 0.000 0.167
Ge 3a 0.000 0.000 0.230
Ge 3a 0.333 0.667 0.267
Ge 3a 0.667 0.333 0.237
Ge 3a 0.667 0.333 0.114
Ge 3a 0.667 0.333 0.137
Ge 3a 0.333 0.667 0.084
Ge 3a 0.667 0.333 0.327
Ge 3a 0.333 0.667 0.107
Ge 3a 0.667 0.333 0.024
Ge 3a 0.667 0.333 0.047
Ge 3a 0.000 0.000 0.054
Ge 3a 0.333 0.667 0.290
Ge 3a 0.000 0.000 0.320
Mg has 12 neighbours at 2.63–3.15 Å; Ga has 4 or 7 neighbours at 2.39–2.74 Å; Ge has 4 or 7 neighbours at 2.39–2.74 Å.

VASP's OSZICAR for S3 at 5 GPa, and the stress from its OUTCAR, to which the script adds a correction for the finite basis (the Pulay stress):
       N       E                     dE             d eps       ncg     rms          rms(c)
DAV:   1    -0.294746791316E+03   -0.29475E+03   -0.21338E-03 14970   0.807E-02    0.258E-01
DAV:   2    -0.294746784424E+03    0.68920E-05   -0.21492E-04 10740   0.633E-01    0.242E-01
DAV:   3    -0.294747058445E+03   -0.27402E-03   -0.12255E-03 11640   0.199E+00    0.128E-01
DAV:   4    -0.294746732190E+03    0.32626E-03   -0.95456E-04 10995   0.175E+00    0.173E-02
DAV:   5    -0.294746736089E+03   -0.38998E-05   -0.14898E-05 11670   0.393E-02
   1 F= -.29474674E+03 E0= -.29474364E+03  d E =-.618738E-02
  in kB      47.14047    47.14047    48.25231     0.00000    -0.00000     0.00000
  external pressure =       47.51 kB  Pullay stress =        0.00 kB

Ge at 5 GPa, as DFT relaxed it:
Fd-3m (origin choice 1); a 5.547, b 5.547, c 5.547, α 90.0, β 90.0, γ 90.0
Ge 8b 0.000 0.000 0.500
Ge has 4 neighbours at 2.40 Å.

VASP's OSZICAR for Ge at 5 GPa, and the stress from its OUTCAR, to which the script adds a correction for the finite basis (the Pulay stress):
       N       E                     dE             d eps       ncg     rms          rms(c)
DAV:   1    -0.268629120055E+02   -0.26863E+02   -0.63805E-01  3632   0.132E+01    0.533E-01
DAV:   2    -0.268584226250E+02    0.44894E-02   -0.91448E-02  4944   0.488E+00    0.766E-01
DAV:   3    -0.268584502328E+02   -0.27608E-04   -0.13434E-03  4576   0.530E-01    0.605E-01
DAV:   4    -0.268587571210E+02   -0.30689E-03   -0.11593E-03  4000   0.648E-01    0.685E-02
DAV:   5    -0.268587484067E+02    0.87143E-05   -0.59857E-05  4848   0.115E-01    0.548E-03
DAV:   6    -0.268587481043E+02    0.30235E-06   -0.57702E-06  4656   0.385E-02
   1 F= -.26858748E+02 E0= -.26858748E+02  d E =-.161763E-07
  in kB      48.82928    48.82928    48.82928     0.00000    -0.00000    -0.00000
  external pressure =       48.83 kB  Pullay stress =        0.00 kB

Mg2Ga5 at 5 GPa, as DFT relaxed it:
I4/mmm; a 8.366, b 8.366, c 6.869, α 90.0, β 90.0, γ 90.0
Mg 8h 0.202 0.202 0.500
Ga 16n 0.000 0.702 0.183
Ga 4e 0.000 0.000 0.706
Mg has 12 neighbours at 2.78–3.38 Å; Ga has 8 or 9 neighbours at 2.51–2.87 Å.

VASP's OSZICAR for Mg2Ga5 at 5 GPa, and the stress from its OUTCAR, to which the script adds a correction for the finite basis (the Pulay stress):
       N       E                     dE             d eps       ncg     rms          rms(c)
DAV:   1    -0.127722821563E+03   -0.12772E+03   -0.55536E+00  7440   0.158E+01    0.948E+00
DAV:   2    -0.127637657731E+03    0.85164E-01   -0.71808E-01  7620   0.125E+01    0.819E+00
DAV:   3    -0.127677820206E+03   -0.40162E-01   -0.45441E-01  8055   0.110E+01    0.684E+00
DAV:   4    -0.127697791505E+03   -0.19971E-01   -0.21126E-01  7710   0.686E+00    0.116E+01
DAV:   5    -0.127667605918E+03    0.30186E-01   -0.17215E-01  8340   0.207E+00    0.570E+00
DAV:   6    -0.127667685102E+03   -0.79184E-04   -0.13202E-02  8565   0.520E-01    0.479E+00
DAV:   7    -0.127666045402E+03    0.16397E-02   -0.10578E-03  8340   0.204E-01    0.352E+00
DAV:   8    -0.127663624904E+03    0.24205E-02   -0.22505E-03  7905   0.304E-01    0.552E-01
DAV:   9    -0.127663295906E+03    0.32900E-03   -0.59167E-04  8520   0.261E-01    0.676E-01
DAV:  10    -0.127663371274E+03   -0.75368E-04   -0.93294E-05  8655   0.895E-02    0.243E-01
DAV:  11    -0.127663417000E+03   -0.45726E-04   -0.45637E-05  8250   0.408E-02    0.263E-02
DAV:  12    -0.127663434717E+03   -0.17717E-04   -0.45514E-06  4890   0.146E-02    0.494E-02
DAV:  13    -0.127663434453E+03    0.26355E-06   -0.32692E-06  4605   0.392E-02
   1 F= -.12766343E+03 E0= -.12765466E+03  d E =-.175404E-01
  in kB      41.34965    41.34965    44.69086     0.00000    -0.00000    -0.00000
  external pressure =       42.46 kB  Pullay stress =        0.00 kB

Mg2Ge at 5 GPa, as DFT relaxed it:
Fm-3m; a 6.185, b 6.185, c 6.185, α 90.0, β 90.0, γ 90.0
Mg 8c 0.250 0.250 0.750
Ge 4a 0.000 0.000 0.000
Mg has 10 neighbours at 2.68–3.09 Å; Ge has 8 neighbours at 2.68 Å.

VASP's OSZICAR for Mg2Ge at 5 GPa, and the stress from its OUTCAR, to which the script adds a correction for the finite basis (the Pulay stress):
       N       E                     dE             d eps       ncg     rms          rms(c)
DAV:   1    -0.225058379004E+02   -0.22506E+02   -0.82523E-01  1520   0.749E+00    0.464E-01
DAV:   2    -0.224905899019E+02    0.15248E-01   -0.73963E-02  2048   0.311E+00    0.434E-01
DAV:   3    -0.224897527847E+02    0.83712E-03   -0.61887E-03  1824   0.600E-01    0.215E-01
DAV:   4    -0.224898531925E+02   -0.10041E-03   -0.65687E-04  1776   0.293E-01    0.568E-02
DAV:   5    -0.224898796394E+02   -0.26447E-04   -0.76887E-05  1648   0.406E-02    0.158E-02
DAV:   6    -0.224898794397E+02    0.19963E-06   -0.10382E-05  1680   0.225E-02    0.188E-03
DAV:   7    -0.224898802572E+02   -0.81746E-06   -0.47124E-07  1120   0.747E-03
   1 F= -.22489880E+02 E0= -.22489880E+02  d E =-.612836E-13
  in kB      49.37221    49.37221    49.37221     0.00000     0.00000     0.00000
  external pressure =       49.37 kB  Pullay stress =        0.00 kB
